# A search for the full decomposition for F1-1: K2Rb2AgHgAs6S18

Its self-consistent runs, the preliminary ones and those for corrections included. Energies and band edges depend on the cutoff and k-points, and different programs and functionals share no zero
| Program | Functional | Cutoff (eV) | Cell | Å³/atom | k-points | Energy (eV) | Pressure (GPa) | Largest force (eV/Å) |
| --- | --- | --- | --- | --- | --- | --- | --- | --- |
| VASP | r2scan+rvv10 (spin) | 500 | As8S12 | 26.136 | 6 | −211.59568 |  | 0.0709 |
| VASP | r2scan+rvv10 | 600 | As8S12 | 23.637 | 4 | −211.76065 | 0.006 | 0.0244 |
| VASP | r2scan+rvv10 | 600 | As8S12 | 23.519 | 5 | −211.80854 | −0.007 | 0.0066 |
| VASP | r2scan+rvv10 | 600 | As8S12 | 23.519 | 20 | −211.80899 | 0.052 | 0.0369 |
| VASP | r2scan+rvv10 (spin) | 500 | Hg3S3 | 25.115 | 7 | −170.94647 |  | 0.0674 |
| VASP | r2scan+rvv10 | 600 | Hg3S3 | 23.962 | 7 | −170.99337 | 0.068 | 0.0018 |
| VASP | r2scan+rvv10 | 600 | Hg3S3 | 23.962 | 28 | −171.01184 | 0.075 | 0.0228 |
| VASP | r2scan+rvv10 (spin) | 500 | Rb2As2S6 | 28.614 | 9 | −113.69301 |  | 0.1272 |
| VASP | r2scan+rvv10 | 600 | Rb2As2S6 | 27.460 | 8 | −113.73956 | 0.012 | 0.0225 |
| VASP | r2scan+rvv10 | 600 | Rb2As2S6 | 27.460 | 26 | −113.73979 | 0.043 | 0.0230 |
| VASP | r2scan+rvv10 (spin) | 500 | K2As2S6 | 27.230 | 9 | −98.10953 |  | 0.1122 |
| VASP | r2scan+rvv10 | 600 | K2As2S6 | 25.953 | 7 | −98.15099 | 0.064 | 0.0194 |
| VASP | r2scan+rvv10 | 600 | K2As2S6 | 25.953 | 30 | −98.16783 | 0.104 | 0.0460 |
| VASP | r2scan+rvv10 (spin) | 500 | Rb8Ag4As12S24 | 28.082 | 3 | −589.86601 |  | 0.1199 |
| VASP | r2scan+rvv10 | 600 | Rb8Ag4As12S24 | 26.304 | 3 | −590.27445 | 0.005 | 0.0141 |
| VASP | r2scan+rvv10 | 600 | Rb8Ag4As12S24 | 26.304 | 8 | −590.27213 | 0.047 | 0.0214 |
| VASP | r2scan+rvv10 (spin) | 500 | Rb2As4 | 31.770 | 12 | −91.68409 |  | 0.2958 |
| VASP | r2scan+rvv10 | 600 | Rb2As4 | 30.681 | 12 | −91.73386 | 0.040 | 0.0242 |
| VASP | r2scan+rvv10 | 600 | Rb2As4 | 30.681 | 36 | −91.76477 | 0.019 | 0.0512 |
| VASP | r2scan+rvv10 (spin) | 500 | K2Hg2As2 | 30.035 | 8 | −144.82164 |  | 0.0000 |
| VASP | r2scan+rvv10 | 600 | K2Hg2As2 | 28.976 | 10 | −144.96583 | −0.025 | 0.0000 |
| VASP | r2scan+rvv10 | 600 | K2Hg2As2 | 28.976 | 27 | −145.02109 | −0.086 | 0.0000 |
| VASP | r2scan+rvv10 (spin) | 500 | K2Hg2As2 | 28.976 | 24 | −144.99279 |  | 0.0000 |
| VASP | r2scan+rvv10 | 500 | K2Hg2As2 | 28.976 | 24 | −144.99279 |  | 0.0000 |
| VASP | r2scan+rvv10 | 600 | K2Hg2As2 | 28.976 | 36 | −145.02270 | −0.115 | 0.0000 |
| VASP | r2scan+rvv10 (spin) | 500 | As6K2Rb2 | 33.865 | 7 | −139.14974 |  | 0.0664 |
| VASP | r2scan+rvv10 | 600 | As6K2Rb2 | 33.010 | 7 | −139.17247 | −0.020 | 0.0033 |
| VASP | r2scan+rvv10 | 600 | As6K2Rb2 | 33.010 | 18 | −139.19750 | −0.047 | 0.0140 |
| VASP | r2scan+rvv10 (spin) | 500 | K4As6 | 31.996 | 7 | −123.69453 |  | 0.1054 |
| VASP | r2scan+rvv10 | 600 | K4As6 | 30.891 | 7 | −123.74507 | −0.018 | 0.0099 |
| VASP | r2scan+rvv10 | 600 | K4As6 | 30.891 | 18 | −123.76822 | −0.009 | 0.0252 |
| VASP | r2scan+rvv10 (spin) | 500 | Rb4As6 | 35.742 | 7 | −154.61770 |  | 0.0451 |
| VASP | r2scan+rvv10 | 600 | Rb4As6 | 34.601 | 7 | −154.64170 | 0.009 | 0.0174 |
| VASP | r2scan+rvv10 | 600 | Rb4As6 | 34.601 | 18 | −154.65192 | −0.019 | 0.0270 |
| VASP | r2scan+rvv10 (spin) | 500 | Rb12As44 | 34.250 | 3 | −838.16227 |  | 0.1566 |
| VASP | r2scan+rvv10 | 600 | Rb12As44 | 32.268 | 2 | −838.43287 | −0.027 | 0.0055 |
| VASP | r2scan+rvv10 | 600 | Rb12As44 | 32.268 | 8 | −838.47080 | 0.015 | 0.0350 |
| VASP | r2scan+rvv10 (spin) | 500 | Rb2Hg2As2 | 32.073 | 8 | −160.22781 |  | 0.0000 |
| VASP | r2scan+rvv10 | 600 | Rb2Hg2As2 | 31.481 | 10 | −160.35170 | 0.009 | 0.0000 |
| VASP | r2scan+rvv10 (spin) | 500 | Rb2Hg2As2 | 31.481 | 16 | −160.37906 |  | 0.0000 |
| VASP | r2scan+rvv10 | 500 | Rb2Hg2As2 | 31.481 | 16 | −160.37906 |  | 0.0000 |
| VASP | r2scan+rvv10 | 600 | Rb2Hg2As2 | 31.481 | 36 | −160.40562 | −0.114 | 0.0000 |
